# Searches of neighbouring compositions: GeRh8Au3

DFT here is VASP in r²SCAN+rVV10. “The potential” is a learned interatomic potential.

Rh3Au, as DFT relaxed it:
Cm; a 3.833, b 3.833, c 47.468, α 90.0, β 90.0, γ 90.0
Rh 2a 0.075 0.000 0.679
Rh 2a 0.576 0.000 0.797
Rh 2a 0.076 0.000 0.915
Rh 2a 0.575 0.000 0.717
Rh 2a 0.076 0.000 0.836
Rh 2a 0.577 0.000 0.955
Rh 2a 0.076 0.000 0.757
Rh 2a 0.576 0.000 0.876
Rh 2a 0.580 0.000 0.349
Rh 2a 0.577 0.000 0.034
Rh 2a 0.078 0.000 0.152
Rh 2a 0.580 0.000 0.271
Rh 2a 0.078 0.000 0.073
Rh 2a 0.579 0.000 0.192
Rh 2a 0.080 0.000 0.311
Rh 2a 0.578 0.000 0.113
Rh 2a 0.079 0.000 0.231
Rh 2a 0.077 0.000 0.994
Au 2a 0.580 0.000 0.538
Au 2a 0.077 0.000 0.586
Au 2a 0.575 0.000 0.635
Au 2a 0.582 0.000 0.442
Au 2a 0.081 0.000 0.490
Au 2a 0.081 0.000 0.394
Rh has 12 neighbours at 2.64–2.86 Å; Au has 12 neighbours at 2.71–2.99 Å.

The relaxation of Rh3Au on the coarser k-mesh, printed by the script:
step   energy/eV  volume/Å³  force/(eV/Å)  pressure/GPa  cycles
   1  -708.58464    348.111        0.3803        -0.424      48
   2  -708.65588    348.316        0.0243          0.22      35
   3  -708.65686    348.693        0.0078         0.026      27

VASP's OSZICAR for Rh3Au, on the final 12×12×1 k-mesh:
       N       E                     dE             d eps       ncg     rms          rms(c)
DAV:   1     0.137526170576E+05    0.13753E+05   -0.23532E+05 21585   0.282E+03
DAV:   2     0.981076324382E+03   -0.12772E+05   -0.12498E+05 20640   0.144E+03
DAV:   3    -0.705176984156E+03   -0.16863E+04   -0.16093E+04 37101   0.659E+02
DAV:   4    -0.928290840307E+03   -0.22311E+03   -0.20330E+03 39759   0.269E+02
DAV:   5    -0.954903347014E+03   -0.26613E+02   -0.23814E+02 40119   0.919E+01
DAV:   6    -0.959722803222E+03   -0.48195E+01   -0.44159E+01 40119   0.312E+01    0.264E+02
DAV:   7    -0.719167206092E+03    0.24056E+03   -0.65366E+01 34026   0.596E+01    0.203E+02
DAV:   8    -0.841500412353E+03   -0.12233E+03   -0.13957E+02 34863   0.102E+02    0.216E+02
DAV:   9    -0.723322145103E+03    0.11818E+03   -0.99298E+01 35739   0.428E+01    0.132E+02
DAV:  10    -0.708081279204E+03    0.15241E+02   -0.23416E+01 36105   0.250E+01    0.119E+02
DAV:  11    -0.713395967568E+03   -0.53147E+01   -0.37184E+01 32685   0.293E+01    0.741E+01
DAV:  12    -0.710793714712E+03    0.26023E+01   -0.33846E+01 32349   0.286E+01    0.633E+01
DAV:  13    -0.710705342825E+03    0.88372E-01   -0.13879E+01 33612   0.174E+01    0.356E+01
DAV:  14    -0.711081965620E+03   -0.37662E+00   -0.13567E+00 33963   0.699E+00    0.336E+01
DAV:  15    -0.710979879672E+03    0.10209E+00   -0.17270E-01 36468   0.245E+00    0.310E+01
DAV:  16    -0.710154692810E+03    0.82519E+00   -0.39727E+00 32784   0.147E+01    0.168E+01
DAV:  17    -0.709140836692E+03    0.10139E+01   -0.58542E+00 29949   0.147E+01    0.780E+00
DAV:  18    -0.708899266142E+03    0.24157E+00   -0.17010E+00 31470   0.865E+00    0.566E+00
DAV:  19    -0.708873659386E+03    0.25607E-01   -0.42046E-01 35331   0.379E+00    0.485E+00
DAV:  20    -0.708874882707E+03   -0.12233E-02   -0.69097E-02 35988   0.190E+00    0.412E+00
DAV:  21    -0.708881490472E+03   -0.66078E-02   -0.32242E-02 35934   0.130E+00    0.385E+00
DAV:  22    -0.708868369341E+03    0.13121E-01   -0.22469E-02 36042   0.945E-01    0.370E+00
DAV:  23    -0.708855744932E+03    0.12624E-01   -0.13157E-02 35295   0.903E-01    0.337E+00
DAV:  24    -0.708845228966E+03    0.10516E-01   -0.15193E-02 36942   0.957E-01    0.243E+00
DAV:  25    -0.708835417110E+03    0.98119E-02   -0.28153E-02 34719   0.109E+00    0.817E-01
DAV:  26    -0.708833431147E+03    0.19860E-02   -0.70448E-03 37446   0.622E-01    0.654E-01
DAV:  27    -0.708832114870E+03    0.13163E-02   -0.39001E-03 34278   0.546E-01    0.481E-01
DAV:  28    -0.708832664270E+03   -0.54940E-03   -0.20327E-03 35475   0.369E-01    0.414E-01
DAV:  29    -0.708831612516E+03    0.10518E-02   -0.27678E-03 33327   0.384E-01    0.370E-01
DAV:  30    -0.708831776599E+03   -0.16408E-03   -0.15211E-03 37824   0.274E-01    0.307E-01
DAV:  31    -0.708831950651E+03   -0.17405E-03   -0.42773E-04 38535   0.145E-01    0.339E-01
DAV:  32    -0.708831781098E+03    0.16955E-03   -0.18136E-04 30012   0.130E-01    0.247E-01
DAV:  33    -0.708831748044E+03    0.33054E-04   -0.86544E-05 26682   0.798E-02    0.214E-01
DAV:  34    -0.708831745385E+03    0.26591E-05   -0.23878E-05 13641   0.772E-02
   1 F= -.70883175E+03 E0= -.70877680E+03  d E =-.109889E+00

Rh2Au, as DFT relaxed it:
Pmn21; a 2.724, b 35.992, c 2.724, α 90.0, β 90.0, γ 90.0
Rh 2a 0.000 0.266 0.732
Rh 2a 0.500 0.422 0.231
Rh 2a 0.500 0.318 0.232
Rh 2a 0.000 0.474 0.731
Rh 2a 0.000 0.370 0.731
Rh 2a 0.500 0.216 0.232
Au 2a 0.000 0.158 0.732
Au 2a 0.500 0.095 0.234
Au 2a 0.000 0.032 0.735
Rh has 12 neighbours at 2.64–2.85 Å; Au has 12 neighbours at 2.72–2.99 Å.

The relaxation of Rh2Au on the coarser k-mesh, printed by the script:
step   energy/eV  volume/Å³  force/(eV/Å)  pressure/GPa  cycles
   1  -571.02156    265.746        0.3251         0.272      58
   2  -571.07982    266.751         0.016         0.209      27
   3  -571.07986    266.991        0.0078         0.161      25
   4  -571.07997    266.991        0.0105         0.026      42
   5  -571.08003    267.031        0.0049         0.018      21

VASP's OSZICAR for Rh2Au, on the final 12×12×1 k-mesh:
DAV:  40    -0.571223639962E+03    0.18421E-01   -0.19244E-02 28320   0.103E+00    0.178E+01
DAV:  41    -0.571219464446E+03    0.41755E-02   -0.63816E-03 35050   0.477E-01    0.178E+01
DAV:  42    -0.571216398907E+03    0.30655E-02   -0.15017E-03 28280   0.311E-01    0.176E+01
DAV:  43    -0.571214379568E+03    0.20193E-02   -0.10451E-03 33140   0.180E-01    0.176E+01
DAV:  44    -0.571210533178E+03    0.38464E-02   -0.48544E-03 29180   0.600E-01    0.173E+01
DAV:  45    -0.571208617174E+03    0.19160E-02   -0.67955E-03 30180   0.595E-01    0.173E+01
DAV:  46    -0.571205143877E+03    0.34733E-02   -0.56710E-03 29550   0.728E-01    0.173E+01
DAV:  47    -0.574686909307E+03   -0.34818E+01   -0.96226E+00 30850   0.242E+01    0.453E+01
DAV:  48    -0.574598054334E+03    0.88855E-01   -0.13263E+00 27970   0.698E+00    0.491E+01
DAV:  49    -0.574761744843E+03   -0.16369E+00   -0.19067E-01 33740   0.283E+00    0.495E+01
DAV:  50    -0.574311034966E+03    0.45071E+00   -0.30998E-01 30065   0.512E+00    0.498E+01
DAV:  51    -0.574296439789E+03    0.14595E-01   -0.55946E-02 32670   0.125E+00    0.498E+01
DAV:  52    -0.576373722245E+03   -0.20773E+01   -0.44753E+00 27940   0.134E+01    0.428E+01
DAV:  53    -0.575750018570E+03    0.62370E+00   -0.37366E-01 26750   0.528E+00    0.407E+01
DAV:  54    -0.573544404398E+03    0.22056E+01   -0.55642E-01 30350   0.595E+00    0.322E+01
DAV:  55    -0.571014659923E+03    0.25297E+01   -0.36138E+00 32140   0.128E+01    0.110E+01
DAV:  56    -0.571342961823E+03   -0.32830E+00   -0.52732E-01 30710   0.504E+00    0.725E+00
DAV:  57    -0.571324553425E+03    0.18408E-01   -0.41834E-01 28420   0.534E+00    0.593E+00
DAV:  58    -0.571349196849E+03   -0.24643E-01   -0.15459E-01 31130   0.310E+00    0.610E+00
DAV:  59    -0.571305846161E+03    0.43351E-01   -0.15745E-01 30730   0.438E+00    0.602E+00
DAV:  60    -0.571317810059E+03   -0.11964E-01   -0.17401E-01 30270   0.455E+00    0.625E+00
DAV:  61    -0.571330095159E+03   -0.12285E-01   -0.68802E-02 31800   0.161E+00    0.604E+00
DAV:  62    -0.571317680101E+03    0.12415E-01   -0.16837E-02 31440   0.124E+00    0.570E+00
DAV:  63    -0.571242572427E+03    0.75108E-01   -0.45541E-02 31960   0.180E+00    0.447E+00
DAV:  64    -0.571235546533E+03    0.70259E-02   -0.22701E-02 30800   0.850E-01    0.384E+00
DAV:  65    -0.571237204931E+03   -0.16584E-02   -0.30232E-03 32340   0.355E-01    0.383E+00
DAV:  66    -0.571236195591E+03    0.10093E-02   -0.26581E-04 33210   0.186E-01    0.387E+00
DAV:  67    -0.571228586154E+03    0.76094E-02   -0.97452E-03 30220   0.130E+00    0.326E+00
DAV:  68    -0.571223732786E+03    0.48534E-02   -0.11326E-02 32910   0.819E-01    0.268E+00
DAV:  69    -0.571224671711E+03   -0.93892E-03   -0.27225E-03 32490   0.339E-01    0.266E+00
DAV:  70    -0.571224307628E+03    0.36408E-03   -0.22872E-03 30320   0.599E-01    0.275E+00
DAV:  71    -0.571226114081E+03   -0.18065E-02   -0.16493E-03 32610   0.340E-01    0.288E+00
DAV:  72    -0.571233795521E+03   -0.76814E-02   -0.49141E-03 29890   0.908E-01    0.317E+00
DAV:  73    -0.571244715806E+03   -0.10920E-01   -0.87826E-03 32050   0.849E-01    0.340E+00
DAV:  74    -0.571252868031E+03   -0.81522E-02   -0.35051E-03 33400   0.458E-01    0.365E+00
DAV:  75    -0.571252520388E+03    0.34764E-03   -0.34677E-04 30890   0.143E-01    0.365E+00
DAV:  76    -0.571252632090E+03   -0.11170E-03   -0.54645E-05 25030   0.545E-02    0.362E+00
DAV:  77    -0.571250206536E+03    0.24256E-02   -0.13237E-03 31315   0.357E-01    0.367E+00
DAV:  78    -0.571249829688E+03    0.37685E-03   -0.27237E-04 28100   0.771E-02    0.366E+00
DAV:  79    -0.571249969091E+03   -0.13940E-03   -0.17603E-05 16410   0.349E-02    0.368E+00
DAV:  80    -0.571252509956E+03   -0.25409E-02   -0.45289E-03 28470   0.659E-01    0.385E+00
DAV:  81    -0.571254073717E+03   -0.15638E-02   -0.24329E-03 32830   0.329E-01    0.388E+00
DAV:  82    -0.571244184355E+03    0.98894E-02   -0.24751E-03 32190   0.596E-01    0.361E+00
DAV:  83    -0.571238637849E+03    0.55465E-02   -0.18672E-03 32760   0.319E-01    0.350E+00
DAV:  84    -0.571230046908E+03    0.85909E-02   -0.30799E-03 30550   0.422E-01    0.328E+00
DAV:  85    -0.571219248785E+03    0.10798E-01   -0.74682E-03 30110   0.642E-01    0.351E+00
DAV:  86    -0.571209607220E+03    0.96416E-02   -0.12348E-02 31480   0.842E-01    0.421E+00
DAV:  87    -0.571200742371E+03    0.88648E-02   -0.21633E-02 28770   0.124E+00    0.520E+00
DAV:  88    -0.571201105198E+03   -0.36283E-03   -0.41093E-03 34190   0.451E-01    0.502E+00
DAV:  89    -0.571199985158E+03    0.11200E-02   -0.24453E-03 28280   0.387E-01    0.416E+00
DAV:  90    -0.571199346275E+03    0.63888E-03   -0.11952E-03 34730   0.365E-01    0.368E+00
DAV:  91    -0.571199319241E+03    0.27035E-04   -0.54146E-04 35190   0.202E-01    0.351E+00
DAV:  92    -0.571199661646E+03   -0.34241E-03   -0.68584E-04 29040   0.266E-01    0.335E+00
DAV:  93    -0.571199254370E+03    0.40728E-03   -0.10641E-03 29980   0.313E-01    0.252E+00
DAV:  94    -0.571199362763E+03   -0.10839E-03   -0.66662E-04 31550   0.272E-01    0.159E+00
DAV:  95    -0.571199393286E+03   -0.30523E-04   -0.35092E-04 35390   0.151E-01    0.119E+00
DAV:  96    -0.571199467305E+03   -0.74019E-04   -0.79337E-05 26390   0.908E-02    0.886E-01
DAV:  97    -0.571199414689E+03    0.52616E-04   -0.18668E-04 28640   0.137E-01    0.556E-01
DAV:  98    -0.571199418371E+03   -0.36819E-05   -0.36435E-05 21320   0.429E-02
   1 F= -.57119942E+03 E0= -.57115995E+03  d E =-.789371E-01

GeRh6, as DFT relaxed it:
Amm2; a 3.846, b 37.176, c 5.368, α 90.0, β 90.0, γ 90.0
Ge 4d 0.000 0.221 0.743
Ge 4e 0.500 0.325 0.836
Rh 4e 0.500 0.318 0.347
Rh 2a 0.000 0.000 0.071
Rh 4e 0.500 0.107 0.324
Rh 4e 0.500 0.259 0.994
Rh 4d 0.000 0.072 0.574
Rh 4d 0.000 0.141 0.067
Rh 4e 0.500 0.464 0.322
Rh 4e 0.500 0.465 0.821
Rh 4d 0.000 0.353 0.074
Rh 2a 0.000 0.000 0.572
Rh 4e 0.500 0.107 0.822
Rh 4d 0.000 0.211 0.192
Rh 4d 0.000 0.429 0.573
Ge has 9 or 10 neighbours at 2.44–2.88 Å (uncounted ones from 2.98); Rh has 12 or 13 neighbours at 2.44–3.14 Å (uncounted ones from 2.98).

The relaxation of GeRh6 on the coarser k-mesh, printed by the script:
step   energy/eV  volume/Å³  force/(eV/Å)  pressure/GPa  cycles
   1  -608.99649    385.195        0.2105        -1.094      35
   2  -609.01914    383.792        0.0178          0.08      22
   3  -609.11845    383.792         0.137        -0.022      39
   4  -609.12443    383.764        0.0107         0.004      21

VASP's OSZICAR for GeRh6, on the final 9×6×2 k-mesh:
DAV:  23    -0.613178278914E+03    0.27400E+00   -0.94830E-01 27984   0.640E+00    0.104E+02
DAV:  24    -0.612634189452E+03    0.54409E+00   -0.38960E-01 25616   0.418E+00    0.102E+02
DAV:  25    -0.612469254658E+03    0.16493E+00   -0.11287E-01 26120   0.264E+00    0.990E+01
DAV:  26    -0.611771790029E+03    0.69746E+00   -0.20389E-01 29408   0.300E+00    0.936E+01
DAV:  27    -0.611427442672E+03    0.34435E+00   -0.75705E-01 30728   0.424E+00    0.887E+01
DAV:  28    -0.611270930489E+03    0.15651E+00   -0.15647E-01 25680   0.273E+00    0.855E+01
DAV:  29    -0.611022759251E+03    0.24817E+00   -0.16164E-01 27912   0.218E+00    0.812E+01
DAV:  30    -0.610570405314E+03    0.45235E+00   -0.91698E-01 26352   0.518E+00    0.654E+01
DAV:  31    -0.611702062104E+03   -0.11317E+01   -0.26454E+00 30448   0.834E+00    0.519E+01
DAV:  32    -0.611522969520E+03    0.17909E+00   -0.54448E-01 26360   0.455E+00    0.525E+01
DAV:  33    -0.611594061858E+03   -0.71092E-01   -0.29317E-02 32632   0.873E-01    0.517E+01
DAV:  34    -0.611592264704E+03    0.17972E-02   -0.69783E-03 30056   0.528E-01    0.515E+01
DAV:  35    -0.611740391780E+03   -0.14813E+00   -0.70268E-02 27920   0.168E+00    0.552E+01
DAV:  36    -0.611097647128E+03    0.64274E+00   -0.26945E-01 28928   0.313E+00    0.455E+01
DAV:  37    -0.610965744387E+03    0.13190E+00   -0.81650E-02 26144   0.142E+00    0.433E+01
DAV:  38    -0.610801801496E+03    0.16394E+00   -0.15060E-02 31344   0.647E-01    0.424E+01
DAV:  39    -0.611113367466E+03   -0.31157E+00   -0.16517E-01 27600   0.262E+00    0.385E+01
DAV:  40    -0.610291557105E+03    0.82181E+00   -0.63338E+00 29960   0.142E+01    0.473E+01
DAV:  41    -0.610270195084E+03    0.21362E-01   -0.10083E+00 26104   0.470E+00    0.467E+01
DAV:  42    -0.610231875760E+03    0.38319E-01   -0.10535E-01 30688   0.176E+00    0.497E+01
DAV:  43    -0.610500666101E+03   -0.26879E+00   -0.75675E-02 29206   0.189E+00    0.506E+01
DAV:  44    -0.610873553911E+03   -0.37289E+00   -0.12918E-01 29368   0.219E+00    0.496E+01
DAV:  45    -0.610836654449E+03    0.36899E-01   -0.52671E-02 25120   0.124E+00    0.516E+01
DAV:  46    -0.610833480768E+03    0.31737E-02   -0.70296E-03 30296   0.431E-01    0.517E+01
DAV:  47    -0.613395011252E+03   -0.25615E+01   -0.12244E+01 30464   0.249E+01    0.569E+01
DAV:  48    -0.610378084952E+03    0.30169E+01   -0.72939E+00 28304   0.145E+01    0.335E+01
DAV:  49    -0.611047987291E+03   -0.66990E+00   -0.24098E+00 28968   0.759E+00    0.336E+01
DAV:  50    -0.609980246672E+03    0.10677E+01   -0.16324E+00 24928   0.849E+00    0.266E+01
DAV:  51    -0.609587643507E+03    0.39260E+00   -0.10368E+00 29024   0.536E+00    0.240E+01
DAV:  52    -0.609592127044E+03   -0.44835E-02   -0.31136E+00 26440   0.121E+01    0.134E+01
DAV:  53    -0.609545817874E+03    0.46309E-01   -0.10193E+00 28176   0.593E+00    0.117E+01
DAV:  54    -0.609544923422E+03    0.89445E-03   -0.51451E-01 31384   0.432E+00    0.149E+01
DAV:  55    -0.609484759388E+03    0.60164E-01   -0.84687E-02 27392   0.171E+00    0.142E+01
DAV:  56    -0.609347425967E+03    0.13733E+00   -0.11434E-01 25822   0.207E+00    0.130E+01
DAV:  57    -0.609255034348E+03    0.92392E-01   -0.60396E-01 25896   0.458E+00    0.858E+00
DAV:  58    -0.609246006727E+03    0.90276E-02   -0.12333E-01 25864   0.314E+00    0.771E+00
DAV:  59    -0.609259879564E+03   -0.13873E-01   -0.14773E-01 26032   0.222E+00    0.754E+00
DAV:  60    -0.609280503595E+03   -0.20624E-01   -0.58202E-02 29856   0.130E+00    0.788E+00
DAV:  61    -0.609275347189E+03    0.51564E-02   -0.13146E-02 30200   0.670E-01    0.724E+00
DAV:  62    -0.609242777595E+03    0.32570E-01   -0.21851E-02 30032   0.137E+00    0.550E+00
DAV:  63    -0.609228807183E+03    0.13970E-01   -0.16728E-02 29496   0.829E-01    0.446E+00
DAV:  64    -0.609216000303E+03    0.12807E-01   -0.14712E-02 28456   0.738E-01    0.342E+00
DAV:  65    -0.609207971195E+03    0.80291E-02   -0.15965E-02 28616   0.715E-01    0.237E+00
DAV:  66    -0.609208484403E+03   -0.51321E-03   -0.22239E-03 27736   0.341E-01    0.225E+00
DAV:  67    -0.609207171519E+03    0.13129E-02   -0.93822E-04 28448   0.186E-01    0.205E+00
DAV:  68    -0.609205673617E+03    0.14979E-02   -0.10228E-03 29680   0.244E-01    0.173E+00
DAV:  69    -0.609204816757E+03    0.85686E-03   -0.99713E-04 30688   0.221E-01    0.145E+00
DAV:  70    -0.609204211420E+03    0.60534E-03   -0.59115E-04 29552   0.172E-01    0.123E+00
DAV:  71    -0.609204178733E+03    0.32687E-04   -0.22469E-04 28000   0.114E-01    0.117E+00
DAV:  72    -0.609205013014E+03   -0.83428E-03   -0.21582E-03 25672   0.434E-01    0.119E+00
DAV:  73    -0.609204766012E+03    0.24700E-03   -0.10623E-03 27960   0.240E-01    0.955E-01
DAV:  74    -0.609204603442E+03    0.16257E-03   -0.23853E-04 27712   0.140E-01    0.901E-01
DAV:  75    -0.609203852426E+03    0.75102E-03   -0.83884E-04 27816   0.184E-01    0.572E-01
DAV:  76    -0.609203394800E+03    0.45763E-03   -0.81543E-04 28424   0.162E-01    0.347E-01
DAV:  77    -0.609203295183E+03    0.99617E-04   -0.25012E-04 29808   0.967E-02    0.226E-01
DAV:  78    -0.609203263769E+03    0.31414E-04   -0.48142E-05 17344   0.688E-02    0.203E-01
DAV:  79    -0.609203155381E+03    0.10839E-03   -0.24455E-04 24696   0.871E-02    0.827E-02
DAV:  80    -0.609203129189E+03    0.26192E-04   -0.11859E-04 25592   0.575E-02    0.253E-02
DAV:  81    -0.609203127007E+03    0.21824E-05   -0.86193E-06 10216   0.233E-02
   1 F= -.60920313E+03 E0= -.60912443E+03  d E =-.157402E+00

Rh5Au2, as DFT relaxed it:
I4/mmm; a 2.720, b 2.720, c 83.176, α 90.0, β 90.0, γ 90.0
Rh 4e 0.500 0.500 0.523
Rh 4e 0.500 0.500 0.567
Rh 4e 0.000 0.000 0.545
Rh 4e 0.000 0.000 0.590
Rh 4e 0.000 0.000 0.634
Rh 4e 0.500 0.500 0.612
Rh 4e 0.000 0.000 0.739
Rh 2b 0.500 0.500 0.000
Au 4e 0.500 0.500 0.659
Au 4e 0.500 0.500 0.714
Au 4e 0.000 0.000 0.687
Rh has 12 neighbours at 2.60–2.86 Å; Au has 12 neighbours at 2.72–2.98 Å.

The relaxation of Rh5Au2 on the coarser k-mesh, printed by the script:
step   energy/eV  volume/Å³  force/(eV/Å)  pressure/GPa  cycles
   1  -639.49837    307.218        0.4761        -0.103      93
   2  -639.55369    307.801        0.0266         0.129      25
   3  -639.65923    307.801        0.0924         0.006      38
   4  -639.55367    307.801        0.0274         0.177      50
   5  -639.55402    308.058        0.0027         0.054      22
   6  -639.65987    308.058        0.0845        -0.182      75
   7  -639.66107    307.795        0.0051         0.046      22

VASP's OSZICAR for Rh5Au2, on the final 12×12×1 k-mesh:
       N       E                     dE             d eps       ncg     rms          rms(c)
DAV:   1    -0.139816315478E+04   -0.13982E+04   -0.78546E+02 33500   0.311E+02    0.517E+02
DAV:   2    -0.138718051529E+04    0.10983E+02   -0.48031E+03 30490   0.201E+02    0.698E+02
DAV:   3    -0.116347946236E+04    0.22370E+03   -0.24462E+03 32635   0.212E+02    0.415E+02
DAV:   4    -0.703789565827E+03    0.45969E+03   -0.59446E+02 29860   0.125E+02    0.170E+02
DAV:   5    -0.680722701195E+03    0.23067E+02   -0.30527E+02 30140   0.105E+02    0.131E+02
DAV:   6    -0.644721563903E+03    0.36001E+02   -0.15514E+02 33540   0.538E+01    0.139E+02
DAV:   7    -0.657489010243E+03   -0.12767E+02   -0.65701E+01 30435   0.458E+01    0.135E+02
DAV:   8    -0.659816126494E+03   -0.23271E+01   -0.41538E+01 30310   0.372E+01    0.122E+02
DAV:   9    -0.650946691121E+03    0.88694E+01   -0.10331E+01 32220   0.159E+01    0.119E+02
DAV:  10    -0.653298066496E+03   -0.23514E+01   -0.20059E+00 31000   0.695E+00    0.120E+02
DAV:  11    -0.654093330236E+03   -0.79526E+00   -0.74064E+00 30380   0.946E+00    0.115E+02
DAV:  12    -0.651347489226E+03    0.27458E+01   -0.12397E+01 30920   0.182E+01    0.106E+02
DAV:  13    -0.643886885225E+03    0.74606E+01   -0.22899E+01 31290   0.234E+01    0.877E+01
DAV:  14    -0.641814534433E+03    0.20724E+01   -0.13078E+01 30560   0.212E+01    0.759E+01
DAV:  15    -0.641126621594E+03    0.68791E+00   -0.10107E+01 30740   0.140E+01    0.709E+01
DAV:  16    -0.640765464761E+03    0.36116E+00   -0.30636E+00 29950   0.103E+01    0.682E+01
DAV:  17    -0.640356230917E+03    0.40923E+00   -0.49186E-01 31660   0.412E+00    0.658E+01
DAV:  18    -0.640376333677E+03   -0.20103E-01   -0.10107E+00 31540   0.352E+00    0.611E+01
DAV:  19    -0.639782502261E+03    0.59383E+00   -0.33252E+00 30840   0.696E+00    0.508E+01
DAV:  20    -0.640039080660E+03   -0.25658E+00   -0.20639E+00 28320   0.908E+00    0.312E+01
DAV:  21    -0.639776979077E+03    0.26210E+00   -0.19134E+00 30880   0.732E+00    0.264E+01
DAV:  22    -0.639828343978E+03   -0.51365E-01   -0.24125E-01 31180   0.262E+00    0.216E+01
DAV:  23    -0.639866210412E+03   -0.37866E-01   -0.57397E-02 32060   0.180E+00    0.174E+01
DAV:  24    -0.639952422211E+03   -0.86212E-01   -0.67173E-02 30560   0.155E+00    0.147E+01
DAV:  25    -0.639894107131E+03    0.58315E-01   -0.29879E-02 32190   0.131E+00    0.123E+01
DAV:  26    -0.639823144286E+03    0.70963E-01   -0.63178E-02 29070   0.150E+00    0.769E+00
DAV:  27    -0.639788072196E+03    0.35072E-01   -0.21024E-02 33240   0.886E-01    0.495E+00
DAV:  28    -0.639781841820E+03    0.62304E-02   -0.50319E-03 32740   0.408E-01    0.475E+00
DAV:  29    -0.639762663093E+03    0.19179E-01   -0.51913E-03 32070   0.443E-01    0.351E+00
DAV:  30    -0.639745966188E+03    0.16697E-01   -0.69719E-03 32440   0.427E-01    0.299E+00
DAV:  31    -0.639726074609E+03    0.19892E-01   -0.18619E-02 31430   0.704E-01    0.207E+00
DAV:  32    -0.639724293100E+03    0.17815E-02   -0.59540E-03 29900   0.354E-01    0.200E+00
DAV:  33    -0.639719676194E+03    0.46169E-02   -0.32391E-03 33220   0.327E-01    0.161E+00
DAV:  34    -0.639713502559E+03    0.61736E-02   -0.10019E-02 31530   0.551E-01    0.510E-01
DAV:  35    -0.639713814304E+03   -0.31175E-03   -0.24415E-03 33460   0.207E-01    0.391E-01
DAV:  36    -0.639713912598E+03   -0.98294E-04   -0.18281E-04 27570   0.905E-02    0.373E-01
DAV:  37    -0.639713918211E+03   -0.56123E-05   -0.13565E-05 15620   0.255E-02
   1 F= -.63971392E+03 E0= -.63966119E+03  d E =-.105457E+00

GeRh7, as DFT relaxed it:
Fm-3m; a 7.579, b 7.579, c 7.579, α 90.0, β 90.0, γ 90.0
Ge 4a 0.000 0.000 0.000
Rh 24d 0.000 0.250 0.750
Rh 4b 0.500 0.000 0.000
Ge has 12 neighbours at 2.68 Å; Rh has 12 neighbours at 2.68 Å.

The relaxation of GeRh7 on the coarser k-mesh, printed by the script:
step   energy/eV  volume/Å³  force/(eV/Å)  pressure/GPa  cycles
   1  -175.34261    109.949             0        -2.611       9
   2  -175.35226    108.853             0         0.088      14

VASP's OSZICAR for GeRh7, on the final 8×8×8 k-mesh:
       N       E                     dE             d eps       ncg     rms          rms(c)
DAV:   1    -0.175332474731E+03   -0.17533E+03   -0.19682E+00  6896   0.128E+01    0.456E+00
DAV:   2    -0.175738291673E+03   -0.40582E+00   -0.33347E+00  6832   0.185E+01    0.721E+00
DAV:   3    -0.175194330235E+03    0.54396E+00   -0.88685E-01  6960   0.110E+01    0.165E+00
DAV:   4    -0.175226701960E+03   -0.32372E-01   -0.14370E-01  7728   0.315E+00    0.103E+00
DAV:   5    -0.175223605758E+03    0.30962E-02   -0.12808E-02  6352   0.159E+00    0.553E-01
DAV:   6    -0.175223727925E+03   -0.12217E-03   -0.18438E-03  7104   0.346E-01    0.224E-01
DAV:   7    -0.175223676711E+03    0.51215E-04   -0.57632E-04  6336   0.385E-01    0.854E-02
DAV:   8    -0.175223689614E+03   -0.12903E-04   -0.89718E-05  6800   0.628E-02    0.306E-02
DAV:   9    -0.175223692698E+03   -0.30842E-05   -0.81002E-06  5376   0.217E-02    0.955E-03
DAV:  10    -0.175223692966E+03   -0.26799E-06   -0.25819E-06  3696   0.181E-02
   1 F= -.17522369E+03 E0= -.17520342E+03  d E =-.405488E-01

The lowest states of the two searches for Rh3Au, in the potential:
group   atoms  Å³/atom  meV/atom
Cm         24    14.51       0.0
P4/nmm     24    14.52      11.2
Pm         24    14.51      11.6
Pmm2       24    14.51      14.7
P4mm       24    14.51      14.9
Pm         24    14.54      21.0
P4mm       24    14.52      24.6
P4mm       24    14.52      24.6
P4mm       24    14.52      25.2
P4/nmm      8    14.53      25.5
P4mm       24    14.52      27.6
Pm         24    14.52      35.0

The lowest of them:
Cm; a 3.842, b 3.842, c 47.174, α 90.0, β 90.0, γ 90.0
Rh 2a 0.074 0.000 0.676
Rh 2a 0.575 0.000 0.795
Rh 2a 0.075 0.000 0.914
Rh 2a 0.574 0.000 0.715
Rh 2a 0.075 0.000 0.835
Rh 2a 0.576 0.000 0.954
Rh 2a 0.074 0.000 0.755
Rh 2a 0.575 0.000 0.874
Rh 2a 0.582 0.000 0.352
Rh 2a 0.577 0.000 0.034
Rh 2a 0.079 0.000 0.154
Rh 2a 0.581 0.000 0.273
Rh 2a 0.078 0.000 0.074
Rh 2a 0.580 0.000 0.194
Rh 2a 0.082 0.000 0.313
Rh 2a 0.579 0.000 0.114
Rh 2a 0.081 0.000 0.233
Rh 2a 0.077 0.000 0.994
Au 2a 0.579 0.000 0.538
Au 2a 0.076 0.000 0.585
Au 2a 0.574 0.000 0.632
Au 2a 0.583 0.000 0.444
Au 2a 0.082 0.000 0.491
Au 2a 0.083 0.000 0.397
Rh has 12 neighbours at 2.65–2.84 Å; Au has 12 neighbours at 2.72–2.94 Å.

The lowest states of the two searches for Rh2Au, in the potential:
group   atoms  Å³/atom  meV/atom
P4/nmm     18    14.76       0.0
I4/mmm     15    14.77       3.2
Cm         24    14.77       7.9
C2/m       15    14.79      13.8
P4mm       18    14.78      14.9
Cm         18    14.77      15.1
P4mm       30    14.77      15.1
P4/mmm     18    14.78      15.4
P4mm       18    14.78      15.7
Cm         15    14.79      16.9
R3m        15    14.80      19.0
P4mm       24    14.78      19.3

The lowest of them:
Pm; a 2.728, b 2.728, c 35.714, α 90.0, β 90.0, γ 90.0
Rh 1a 0.731 0.000 0.752
Rh 1b 0.231 0.500 0.909
Rh 1b 0.231 0.500 0.804
Rh 1a 0.731 0.000 0.962
Rh 1a 0.731 0.000 0.857
Rh 1b 0.231 0.500 0.700
Rh 1b 0.232 0.500 0.014
Rh 1b 0.233 0.500 0.224
Rh 1a 0.733 0.000 0.172
Rh 1a 0.732 0.000 0.067
Rh 1a 0.734 0.000 0.276
Rh 1b 0.232 0.500 0.119
Au 1a 0.731 0.000 0.642
Au 1b 0.235 0.500 0.334
Au 1b 0.233 0.500 0.581
Au 1a 0.735 0.000 0.519
Au 1a 0.736 0.000 0.395
Au 1b 0.236 0.500 0.457
Rh has 12 neighbours at 2.65–2.83 Å; Au has 12 neighbours at 2.73–2.93 Å.

The lowest states of the two searches for Rh5Au2, in the potential:
group   atoms  Å³/atom  meV/atom
I4/mmm     21    14.63       0.0
I4mm       21    14.63       0.3
I4mm       21    14.62       0.3
C2         21    14.63       0.8
I4mm       21    14.63       1.0
I4mm       21    14.62       1.5
I4/mmm      7    14.64      17.0
Cm         21    14.64      27.3
I4mm       21    14.65      28.3
Cm         21    14.63      31.5
I4mm       21    14.65      31.7
P4mm       14    14.64      34.1

The lowest of them:
I4/mmm; a 2.724, b 2.724, c 82.783, α 90.0, β 90.0, γ 90.0
Rh 4e 0.500 0.500 0.523
Rh 4e 0.500 0.500 0.568
Rh 4e 0.000 0.000 0.545
Rh 4e 0.000 0.000 0.591
Rh 4e 0.000 0.000 0.636
Rh 4e 0.500 0.500 0.613
Rh 4e 0.000 0.000 0.739
Rh 2b 0.500 0.500 0.000
Au 4e 0.500 0.500 0.661
Au 4e 0.500 0.500 0.714
Au 4e 0.000 0.000 0.687
Rh has 12 neighbours at 2.63–2.84 Å; Au has 12 neighbours at 2.72–2.93 Å.

The lowest states of the two searches for GeRh7, in the potential:
group    atoms  Å³/atom  meV/atom
Fm-3m        8    13.70       0.0
Fm-3m        8    13.70       0.0
C2/m        16    13.70       5.2
C2/m        16    13.70       5.2
C2/m        24    13.71       7.8
C2/m        24    13.71       7.8
Cm          32    13.71       7.9
P63/mmc     16    13.71       8.5
P63/mmc     16    13.71       8.5
Immm        24    13.71       9.1
Pm          24    13.76       9.5
C2/c        16    13.71      11.4

The lowest of them:
Fm-3m; a 7.596, b 7.596, c 7.596, α 90.0, β 90.0, γ 90.0
Ge 4b 0.500 0.000 0.000
Rh 24d 0.000 0.250 0.750
Rh 4a 0.000 0.000 0.000
Ge has 12 neighbours at 2.69 Å; Rh has 12 neighbours at 2.69 Å.

The lowest states of the two searches for GeRh6, in the potential:
group  atoms  Å³/atom  meV/atom
Amm2      28    13.76       0.0
Pm        28    13.77      14.0
P21/m     28    13.76      14.2
Pm        28    13.77      14.4
P21/m     28    13.76      14.6
P21/m     28    13.78      15.4
Pm        28    13.78      19.2
Pm        28    13.78      19.2
Pmc21     28    13.76      19.6
Pmc21     28    13.76      19.6
C2/m      14    13.76      21.5
P21/m     28    13.76      21.6

The lowest of them:
Amm2; a 3.865, b 37.119, c 5.370, α 90.0, β 90.0, γ 90.0
Ge 4d 0.000 0.220 0.740
Ge 4e 0.500 0.325 0.834
Rh 4e 0.500 0.317 0.349
Rh 2a 0.000 0.000 0.072
Rh 4e 0.500 0.108 0.324
Rh 4e 0.500 0.258 0.995
Rh 4d 0.000 0.073 0.574
Rh 4d 0.000 0.141 0.067
Rh 4e 0.500 0.464 0.322
Rh 4e 0.500 0.464 0.822
Rh 4d 0.000 0.352 0.073
Rh 2a 0.000 0.000 0.572
Rh 4e 0.500 0.108 0.822
Rh 4d 0.000 0.212 0.194
Rh 4d 0.000 0.428 0.573
Ge has 9 or 10 neighbours at 2.46–2.82 Å; Rh has 12 or 13 neighbours at 2.46–3.11 Å.
